# Excerpts of the DFT runs: Hg2Ge3Ru3Pb4F44

Calculated with VASP (r²SCAN+rVV10).

The nominal charges in Hg2Ge3Ru3Pb4F44 are Hg +2, Ge +4, Ru +4, Pb +4 and F -1.

VASP, the last line of OSZICAR for every state that had DFT:
polymorph F1, state F1-1, 56 atoms: 1 F= -.67962687E+03 E0= -.67962687E+03  d E =-.898424E-20  mag=     7.9999
    E0 / atoms = -679.62687 / 56 = -12.13619 eV
polymorph F1, state F2-1, 56 atoms: 1 F= -.67962701E+03 E0= -.67962701E+03  d E =-.152707E-20  mag=     7.9999
    E0 / atoms = -679.62701 / 56 = -12.13620 eV
polymorph F1, state F2-2, 56 atoms: 1 F= -.67939675E+03 E0= -.67939675E+03  d E =-.130110E-25  mag=     8.0000
    E0 / atoms = -679.39675 / 56 = -12.13208 eV
polymorph F1, state F1-2, 56 atoms: 1 F= -.67936007E+03 E0= -.67936007E+03  d E =-.465032E-28  mag=     8.0006
    E0 / atoms = -679.36007 / 56 = -12.13143 eV
polymorph F1, state F1-4, 56 atoms: 1 F= -.67920241E+03 E0= -.67920241E+03  d E =-.128900E-16  mag=     7.9999
    E0 / atoms = -679.20241 / 56 = -12.12861 eV
polymorph F1, state F1-16, 56 atoms: 1 F= -.67919720E+03 E0= -.67919720E+03  d E =-.178660E-12  mag=     7.9999
    E0 / atoms = -679.19720 / 56 = -12.12852 eV
polymorph F3, state F3-1, 56 atoms: 1 F= -.67916634E+03 E0= -.67916634E+03  d E =-.368571E-14  mag=     8.0000
    E0 / atoms = -679.16634 / 56 = -12.12797 eV
polymorph F3, state F3-3, 56 atoms: 1 F= -.67910048E+03 E0= -.67910048E+03  d E =-.730464E-15  mag=     8.0000
    E0 / atoms = -679.10048 / 56 = -12.12679 eV
polymorph S100, state S100, 56 atoms: 1 F= -.67905503E+03 E0= -.67905503E+03  d E =-.107248E-20  mag=     7.9999
    E0 / atoms = -679.05503 / 56 = -12.12598 eV
polymorph S150, state S150, 56 atoms: 1 F= -.67895703E+03 E0= -.67895703E+03  d E =-.123019E-32  mag=     8.0000
    E0 / atoms = -678.95703 / 56 = -12.12423 eV
polymorph S97, state S97, 56 atoms: 1 F= -.67883283E+03 E0= -.67883283E+03  d E =-.779222E-19  mag=     7.9999
    E0 / atoms = -678.83283 / 56 = -12.12201 eV
polymorph F3, state F3-12, 56 atoms: 1 F= -.67884687E+03 E0= -.67882196E+03  d E =-.498109E-01  mag=     8.0000
    E0 / atoms = -678.82196 / 56 = -12.12182 eV
polymorph F3, state F3-50, 56 atoms: 1 F= -.67873812E+03 E0= -.67873812E+03  d E =-.883750E-18  mag=     7.9999
    E0 / atoms = -678.73812 / 56 = -12.12032 eV
polymorph S105, state S105, 56 atoms: 1 F= -.67873551E+03 E0= -.67873551E+03  d E =-.315378E-10  mag=     8.0000
    E0 / atoms = -678.73551 / 56 = -12.12028 eV
polymorph S349, state S349, 56 atoms: 1 F= -.67869783E+03 E0= -.67869783E+03  d E =-.957890E-15  mag=     8.0002
    E0 / atoms = -678.69783 / 56 = -12.11960 eV
polymorph S139, state S139, 56 atoms: 1 F= -.67867238E+03 E0= -.67864942E+03  d E =-.459183E-01  mag=     8.0032
    E0 / atoms = -678.64942 / 56 = -12.11874 eV
polymorph S122, state S122, 56 atoms: 1 F= -.67864264E+03 E0= -.67864264E+03  d E =-.822184E-10  mag=     7.9999
    E0 / atoms = -678.64264 / 56 = -12.11862 eV
polymorph S206, state S206, 56 atoms: 1 F= -.67863935E+03 E0= -.67863935E+03  d E =-.409968E-07  mag=     7.9998
    E0 / atoms = -678.63935 / 56 = -12.11856 eV
polymorph S97, state S134, 56 atoms: 1 F= -.67861140E+03 E0= -.67861140E+03  d E =-.123172E-10  mag=     7.9999
    E0 / atoms = -678.61140 / 56 = -12.11806 eV
polymorph S860, state S860, 56 atoms: 1 F= -.67841642E+03 E0= -.67839278E+03  d E =-.472700E-01  mag=     8.0198
    E0 / atoms = -678.39278 / 56 = -12.11416 eV
polymorph S541, state S541, 56 atoms: 1 F= -.67833855E+03 E0= -.67833826E+03  d E =-.578211E-03  mag=     8.0000
    E0 / atoms = -678.33826 / 56 = -12.11318 eV
polymorph S936, state S936, 56 atoms: 1 F= -.67797335E+03 E0= -.67797335E+03  d E =-.293248E-16  mag=     8.0000
    E0 / atoms = -677.97335 / 56 = -12.10667 eV
polymorph F4-1, state F4-1, 56 atoms: 1 F= -.67624660E+03 E0= -.67624660E+03  d E =-.271442E-22  mag=     8.0007
    E0 / atoms = -676.24660 / 56 = -12.07583 eV
polymorph F4-2, state F4-2, 56 atoms: 1 F= -.67548509E+03 E0= -.67545910E+03  d E =-.519776E-01  mag=     8.0000
    E0 / atoms = -675.45910 / 56 = -12.06177 eV
polymorph F1, state F1-SQS, 56 atoms: 1 F= -.67311703E+03 E0= -.67309731E+03  d E =-.394430E-01  mag=     8.0003
    E0 / atoms = -673.09731 / 56 = -12.01959 eV
The same for the competing phases that are in no reaction up to 1200 K:
F2Pb (a lone molecule), 3 atoms: 1 F= -.66285182E+02 E0= -.66285182E+02  d E =-.146229E-42
    E0 / atoms = -66.28518 / 3 = -22.09506 eV

VASP's OSZICAR for state F2-1:
       N       E                     dE             d eps       ncg     rms          rms(c)
DAV:   1     0.130699557221E+05    0.13070E+05   -0.23012E+05 21030   0.292E+03
DAV:   2     0.295013716615E+04   -0.10120E+05   -0.89360E+04 15375   0.131E+03
DAV:   3    -0.263251687991E+03   -0.32134E+04   -0.29085E+04 18705   0.518E+02
DAV:   4    -0.887008134966E+03   -0.62376E+03   -0.60181E+03 24645   0.282E+02
DAV:   5    -0.933208779533E+03   -0.46201E+02   -0.45727E+02 26040   0.864E+01
DAV:   6    -0.936093097184E+03   -0.28843E+01   -0.28781E+01 25785   0.212E+01    0.818E+01
DAV:   7    -0.685054092519E+03    0.25104E+03   -0.15189E+02 25035   0.471E+01    0.500E+01
DAV:   8    -0.680017583705E+03    0.50365E+01   -0.27795E+01 28815   0.251E+01    0.406E+01
DAV:   9    -0.679046508065E+03    0.97108E+00   -0.91868E+00 28875   0.227E+01    0.275E+01
DAV:  10    -0.679689731657E+03   -0.64322E+00   -0.49329E+00 29790   0.123E+01    0.142E+01
DAV:  11    -0.679654005495E+03    0.35726E-01   -0.23308E+00 22935   0.105E+01    0.306E+00
DAV:  12    -0.679635175898E+03    0.18830E-01   -0.40234E-01 28245   0.319E+00    0.183E+00
DAV:  13    -0.679627847576E+03    0.73283E-02   -0.46923E-02 27750   0.137E+00    0.103E+00
DAV:  14    -0.679627234861E+03    0.61272E-03   -0.14129E-02 27570   0.688E-01    0.486E-01
DAV:  15    -0.679627320156E+03   -0.85295E-04   -0.46943E-03 24990   0.375E-01    0.246E-01
DAV:  16    -0.679627243834E+03    0.76322E-04   -0.13051E-03 28725   0.274E-01    0.195E-01
DAV:  17    -0.679627137426E+03    0.10641E-03   -0.31537E-04 25815   0.122E-01    0.119E-01
DAV:  18    -0.679627056674E+03    0.80752E-04   -0.98387E-05 19455   0.110E-01    0.560E-02
DAV:  19    -0.679626982937E+03    0.73737E-04   -0.15017E-04 23820   0.732E-02    0.508E-02
DAV:  20    -0.679626987109E+03   -0.41720E-05   -0.10669E-04 19200   0.501E-02
   1 F= -.67962699E+03 E0= -.67962699E+03  d E =-.154830E-25  mag=     7.9999

VASP's OUTCAR for state F2-1, positions and forces, with the atoms in the order F F F F F F F F F F F F F F F F F F F F F F F F F F F F F F F F F F F F F F F F F F F F Ge Ge Ge Ru Ru Ru Hg Hg Pb Pb Pb Pb:
 POSITION                                       TOTAL-FORCE (eV/Angst)
 -----------------------------------------------------------------------------------
      8.38124      7.63741      2.16982        -0.002801     -0.000105     -0.005675
      7.49776      4.51764      4.10544        -0.000385     -0.004183      0.005921
      5.13778      5.75495      4.09551        -0.001707     -0.005307      0.001290
      3.92900      1.36708      5.63551        -0.001792     -0.001125     -0.002946
      1.43898      0.16558      0.82335        -0.002750     -0.000114     -0.001983
      3.19250      4.29373      0.99750        -0.005147     -0.004347     -0.003661
      4.13814      1.90833      1.18631         0.000105      0.002100     -0.007683
      1.64815      2.63412      5.07192        -0.004672      0.001332     -0.005450
      9.63065      4.06651     12.77574        -0.001967      0.004140      0.003477
      8.01493      5.92841     12.46690         0.010991      0.002622     -0.002523
      2.64692      6.24018      2.76050         0.004455     -0.007705     -0.006763
      9.58906      8.07119      4.34405         0.005036      0.000841     -0.005945
      3.39876      3.69452      6.77486         0.002214      0.010100     -0.001551
      4.51594      4.54463     12.47689         0.002020     -0.001073     -0.002418
      8.49407      2.03425      2.42670        -0.000052      0.003592     -0.003424
      6.17662      2.16446      3.93038         0.000065      0.005570     -0.002885
      3.90749      3.41936      3.90640         0.002223     -0.000522      0.001312
      8.40014      4.56765      1.45180        -0.010772      0.008714     -0.012463
      2.61360      0.66609      3.13443         0.000611      0.003147     -0.004268
      7.24831      7.06251      4.97677        -0.002427     -0.002783     -0.002413
      1.93181      5.38060      5.21769         0.001461     -0.008163     -0.008825
      5.78354      6.84809      1.53080         0.008844     -0.011890     -0.015742
      5.05525      6.43398      6.76623         0.000026     -0.000648      0.002914
      4.55495      2.15898     10.72672         0.007959      0.000080     -0.004597
      3.17597      4.45703      9.86785         0.002080      0.001582      0.002912
      8.62462      5.53542      9.85270        -0.003931     -0.000299      0.005045
      5.85362      4.61089      8.88584         0.000407     -0.002129      0.002950
      8.23782      8.59395      7.09304        -0.001054      0.006987      0.008804
     10.07148      5.80720      7.76814         0.003804     -0.001637      0.012237
      8.37931      8.61866     11.44908         0.006903     -0.010477      0.009195
      5.74761      3.84248      5.86371        -0.001342      0.000406     -0.001849
      3.03833      8.06140      6.56972         0.004299     -0.001252      0.006799
      4.24861      6.60281      9.14985        -0.002348      0.000947      0.006804
      9.81658      7.79261      9.22150         0.004074      0.003557      0.007293
      5.76151      4.07764      2.17019        -0.002967     -0.000311     -0.013574
      7.44478      5.81302      7.34575        -0.005835     -0.000925      0.006927
      6.61422      7.52368      9.02013         0.000326      0.003233      0.005501
     11.30795      8.82104     12.35624        -0.003234     -0.007452     -0.001969
      9.18713      2.58487     10.31168        -0.002650      0.001338      0.000117
      3.34698      1.53386      8.20273         0.010255     -0.001731      0.013998
      5.83414      6.33684     11.19343         0.001489      0.000940      0.001937
     10.58579      6.48632     11.28008        -0.000931      0.002673      0.013597
      6.81628      3.84664     11.37990         0.000674      0.002043      0.001137
      8.88680      2.76991      7.60566        -0.005540      0.002532      0.007522
      2.29723      7.97529      2.56670        -0.003461      0.001654      0.017004
     10.24596      6.09129      9.56997         0.003197     -0.007106     -0.026583
      5.86783      6.19883      8.23779         0.004203      0.000032     -0.013686
      5.71217      4.00419      4.03752        -0.002779      0.000127      0.011029
      2.54497      2.10109      6.65297        -0.008710     -0.003879     -0.012473
      6.29368      5.20325     12.55713        -0.001713      0.003104      0.008822
      6.21524      8.08810      3.27545         0.002744     -0.004358      0.002810
      1.84591      4.01907      3.12941         0.002147      0.002932     -0.001629
      6.89760      5.50588      0.23762        -0.001660      0.013513      0.014686
      8.96095      6.96915      6.16142        -0.001673      0.001869     -0.002735
      7.05952      2.09547      9.50180        -0.002994     -0.001733     -0.007683
      2.97313      2.93278     11.64774        -0.005314     -0.000451      0.001356
 -----------------------------------------------------------------------------------
    total drift:                                0.004338     -0.018542      0.008135
